# A search for the easiest hydrolysis for F1-1: TaTi4NbVPS16Cl4

Its self-consistent runs, the preliminary ones and those for corrections included. Energies and band edges depend on the program, functional, cutoff and k-points. Identical rows are listed once. VASP's pressures are less well converged than its energies
| Program | Functional | Cutoff (eV) | Cell | Å³/atom | k-points | Energy (eV) | Pressure (GPa) | Largest force (eV/Å) |
| --- | --- | --- | --- | --- | --- | --- | --- | --- |
| VASP | r2scan+rvv10 (spin) | 500 | Ti2Cl8 | 28.034 | 9 | −94.36588 |  | 0.0853 |
| VASP | r2scan+rvv10 | 600 | Ti2Cl8 | 24.655 | 7 | −94.53747 | 0.004 | 0.0139 |
| VASP | r2scan+rvv10 | 600 | Ti2Cl8 | 24.455 | 8 | −94.53882 | 0.025 | 0.0058 |
| VASP | r2scan+rvv10 | 600 | Ti2Cl8 | 24.455 | 32 | −94.53920 | 0.145 | 0.0052 |
| VASP | r2scan+rvv10 (spin) | 500 | Ti3S6 | 21.595 | 6 | −105.08951 |  | 0.1158 |
| VASP | r2scan+rvv10 | 600 | Ti3S6 | 19.352 | 6 | −105.31166 | 0.054 | 0.0377 |
| VASP | r2scan+rvv10 | 600 | Ti3S6 | 19.280 | 7 | −105.28867 | −0.026 | 0.0031 |
| VASP | r2scan+rvv10 | 600 | Ti3S6 | 19.280 | 28 | −105.34750 | −0.013 | 0.0117 |
| VASP | r2scan+rvv10 (spin) | 500 | Ti6S12 | 19.280 | 17 | −210.60104 |  | 0.0158 |
| VASP | r2scan+rvv10 | 500 | Ti3S6 | 19.280 | 18 | −105.29979 |  | 0.0161 |
| VASP | r2scan+rvv10 | 500 | Ti3S6 | 19.280 | 16 | −105.27755 |  | 0.0159 |
| VASP | r2scan+rvv10 | 600 | Ti3S6 | 19.280 | 19 | −105.35066 | −0.008 | 0.0126 |
| VASP | r2scan+rvv10 (spin) | 500 | Nb2S4Cl4 | 23.502 | 10 | −118.75884 |  | 0.1110 |
| VASP | r2scan+rvv10 | 600 | Nb2S4Cl4 | 21.607 | 8 | −118.87833 | 0.073 | 0.0155 |
| VASP | r2scan+rvv10 | 600 | Nb2S4Cl4 | 21.639 | 9 | −118.87896 | 0.003 | 0.0044 |
| VASP | r2scan+rvv10 | 600 | Nb2S4Cl4 | 21.639 | 33 | −118.87903 | 0.102 | 0.0054 |
| VASP | r2scan+rvv10 (spin) | 500 | Nb2V2S10 | 20.405 | 8 | −175.91942 |  | 0.2350 |
| VASP | r2scan+rvv10 (spin) | 600 | Nb2V2S10 | 18.884 | 13 | −176.15457 | −0.007 | 0.0128 |
| VASP | r2scan+rvv10 (spin) | 600 | Nb2V2S10 | 18.889 | 15 | −176.15540 | −0.040 | 0.0085 |
| VASP | r2scan+rvv10 | 500 | Nb2V2S10 | 18.889 | 33 | −175.39947 |  | 1.0681 |
| VASP | r2scan+rvv10 (spin) | 500 | Nb2V2S10 | 18.889 | 33 | −176.08992 |  | 0.0201 |
| VASP | r2scan+rvv10 (spin) | 500 | Nb2V2S10 | 18.889 | 33 | −175.79476 |  | 0.5242 |
| VASP | r2scan+rvv10 (spin) | 500 | Nb4V4S20 | 18.889 | 18 | −352.17067 |  | 0.0441 |
| VASP | r2scan+rvv10 (spin) | 500 | Nb2V2S10 | 18.889 | 36 | −176.08572 |  | 0.0324 |
| VASP | r2scan+rvv10 (spin) | 500 | Nb4V4S20 | 18.889 | 26 | −351.84801 |  | 0.2507 |
| VASP | r2scan+rvv10 (spin) | 500 | Nb2V2S10 | 18.889 | 35 | −176.08555 |  | 0.0503 |
| VASP | r2scan+rvv10 (spin) | 600 | Nb2V2S10 | 18.889 | 59 | −176.15480 | 0.076 | 0.0298 |
| VASP | r2scan+rvv10 (spin) | 500 | Nb2V2S10 | 20.405 | 28 | −175.94203 |  | 0.1855 |
| VASP | r2scan+rvv10 (spin) | 500 | Nb2V2S10 | 20.405 | 28 | −175.63073 |  | 0.4556 |
| VASP | r2scan+rvv10 (spin) | 500 | Nb4V4S20 | 20.405 | 18 | −351.88545 |  | 0.1936 |
| VASP | r2scan+rvv10 (spin) | 500 | Nb2V2S10 | 20.405 | 33 | −175.94177 |  | 0.1840 |
| VASP | r2scan+rvv10 (spin) | 600 | Nb4V4S20 | 18.891 | 8 | −352.28201 | −0.032 | 0.0082 |
| VASP | r2scan+rvv10 (spin) | 600 | Nb4V4S20 | 18.885 | 8 | −352.31243 | −0.002 | 0.0148 |
| VASP | r2scan+rvv10 (spin) | 500 | V2P2S6 | 20.346 | 10 | −103.62378 |  | 0.2263 |
| VASP | r2scan+rvv10 (spin) | 600 | V2P2S6 | 19.805 | 10 | −103.69719 | 0.000 | 0.0061 |
| VASP | r2scan+rvv10 (spin) | 600 | V2P2S6 | 19.805 | 44 | −103.69806 | 0.100 | 0.0073 |
| VASP | r2scan+rvv10 | 500 | V2P2S6 | 19.805 | 17 | −101.45623 |  | 0.7284 |
| VASP | r2scan+rvv10 (spin) | 500 | V2P2S6 | 19.805 | 17 | −103.65686 |  | 0.0087 |
| VASP | r2scan+rvv10 (spin) | 500 | V2P2S6 | 19.805 | 17 | −104.18101 |  | 0.1126 |
| VASP | r2scan+rvv10 (spin) | 500 | V4P4S12 | 19.805 | 14 | −207.72068 |  | 0.5728 |
| VASP | r2scan+rvv10 (spin) | 500 | V2P2S6 | 19.805 | 24 | −103.65678 |  | 0.0090 |
| VASP | r2scan+rvv10 (spin) | 500 | V4P4S12 | 19.805 | 12 | −208.36207 |  | 0.1110 |
| VASP | r2scan+rvv10 (spin) | 500 | V2P2S6 | 19.805 | 22 | −103.65697 |  | 0.0096 |
| VASP | r2scan+rvv10 (spin) | 500 | V4P4S12 | 19.805 | 14 | −208.04092 |  | 0.5466 |
| VASP | r2scan+rvv10 (spin) | 500 | V4P4S12 | 19.805 | 14 | −208.03536 |  | 0.5496 |
| VASP | r2scan+rvv10 (spin) | 600 | V2P2S6 | 19.264 | 10 | −104.25481 | −0.041 | 0.0178 |
| VASP | r2scan+rvv10 (spin) | 600 | V2P2S6 | 19.264 | 33 | −104.25975 | 0.074 | 0.0176 |
| VASP | r2scan+rvv10 (spin) | 500 | Ta2V1S6 | 22.249 | 9 | −174.69123 |  | 0.1592 |
| VASP | r2scan+rvv10 (spin) | 600 | Ta2V1S6 | 19.969 | 20 | −174.85514 | 0.009 | 0.0176 |
| VASP | r2scan+rvv10 (spin) | 600 | Ta2V1S6 | 19.936 | 20 | −174.85519 | 0.003 | 0.0058 |
| VASP | r2scan+rvv10 | 500 | Ta2V1S6 | 19.936 | 50 | −174.31812 |  | 0.5419 |
| VASP | r2scan+rvv10 (spin) | 500 | Ta2V1S6 | 19.936 | 50 | −174.81921 |  | 0.0249 |
| VASP | r2scan+rvv10 (spin) | 500 | Ta4V2S12 | 19.936 | 42 | −349.77271 |  | 0.2941 |
| VASP | r2scan+rvv10 (spin) | 500 | Ta2V1S6 | 19.936 | 51 | −174.81839 |  | 0.0118 |
| VASP | r2scan+rvv10 (spin) | 600 | Ta4V2S12 | 20.052 | 19 | −349.87633 | 0.020 | 0.0161 |
| VASP | r2scan+rvv10 (spin) | 600 | Ta4V2S12 | 20.052 | 76 | −349.87175 | 0.092 | 0.0245 |
| VASP | r2scan+rvv10 (spin) | 500 | Ta2V1S6 | 22.249 | 40 | −174.67750 |  | 0.0907 |
| VASP | r2scan+rvv10 (spin) | 500 | Ta4V2S12 | 22.249 | 32 | −349.52177 |  | 0.1508 |
| VASP | r2scan+rvv10 (spin) | 500 | Ta2V1S6 | 22.249 | 40 | −174.67649 |  | 0.1033 |
| VASP | r2scan+rvv10 (spin) | 500 | Ti4Cl16 | 32.491 | 6 | −188.58104 |  | 0.0439 |
| VASP | r2scan+rvv10 | 600 | Ti4Cl16 | 28.611 | 4 | −188.85049 | −0.005 | 0.0056 |
| VASP | r2scan+rvv10 | 600 | Ti4Cl16 | 28.611 | 15 | −188.84979 | 0.090 | 0.0081 |
| VASP | r2scan+rvv10 | 600 | O1H2 | 650.000 | 1 | −15.06425 | −0.002 | 0.0013 |
| VASP | r2scan+rvv10 | 600 | O1H2 | 650.000 | 1 | −15.06427 | −0.002 | 0.0012 |
| VASP | r2scan+rvv10 | 600 | S1H2 | 650.000 | 1 | −14.82476 | −0.001 | 0.0001 |
| VASP | r2scan+rvv10 (spin) | 500 | Ti1Ta3P6O24 | 14.169 | 4 | −451.56452 |  | 1.2810 |
| VASP | r2scan+rvv10 (spin) | 600 | Ti1Ta3P6O24 | 14.000 | 4 | −451.87154 | −0.075 | 0.0166 |
| VASP | r2scan+rvv10 (spin) | 600 | Ti1Ta3P6O24 | 14.000 | 14 | −451.87232 | −0.111 | 0.0170 |
| VASP | r2scan+rvv10 | 500 | Ti1Ta3P6O24 | 14.000 | 5 | −451.33499 |  | 0.7050 |
| VASP | r2scan+rvv10 (spin) | 500 | Ti1Ta3P6O24 | 14.000 | 5 | −451.79088 |  | 0.0112 |
| VASP | r2scan+rvv10 | 600 | Ti1Ta3P6O24 | 14.019 | 4 | −451.50616 | −0.077 | 0.0262 |
| VASP | r2scan+rvv10 | 600 | Ti1Ta3P6O24 | 13.992 | 4 | −451.50673 | 0.050 | 0.0114 |
| VASP | r2scan+rvv10 | 600 | Ti1Ta3P6O24 | 13.992 | 19 | −451.50393 | 0.087 | 0.0134 |
| VASP | r2scan+rvv10 (spin) | 600 | Ti1Ta3P6O24 | 14.000 | 10 | −451.87197 | −0.115 | 0.0167 |
| VASP | r2scan+rvv10 (spin) | 500 | Cl6Ti1V1 | 28.290 | 7 | −79.64186 |  | 0.0710 |
| VASP | r2scan+rvv10 (spin) | 600 | Cl6Ti1V1 | 23.945 | 7 | −79.84119 | −0.006 | 0.0009 |
| VASP | r2scan+rvv10 (spin) | 600 | Cl6Ti1V1 | 23.866 | 7 | −79.84157 | 0.007 | 0.0018 |
| VASP | r2scan+rvv10 (spin) | 600 | Cl6Ti1V1 | 23.866 | 33 | −79.81885 | 0.157 | 0.0266 |
| VASP | r2scan+rvv10 | 500 | Cl6Ti1V1 | 23.866 | 13 | −78.25938 |  | 0.3392 |
| VASP | r2scan+rvv10 (spin) | 500 | Cl6Ti1V1 | 23.866 | 13 | −79.76271 |  | 0.0584 |
| VASP | r2scan+rvv10 (spin) | 500 | Cl6Ti1V1 | 23.866 | 13 | −79.76272 |  | 0.0584 |
| VASP | r2scan+rvv10 (spin) | 500 | Cl12Ti2V2 | 23.866 | 14 | −159.61987 |  | 0.0670 |
| VASP | r2scan+rvv10 (spin) | 500 | Cl12Ti2V2 | 23.866 | 8 | −159.62180 |  | 0.0640 |
| VASP | r2scan+rvv10 (spin) | 600 | Cl12Ti2V2 | 23.866 | 12 | −159.71203 | −0.132 | 0.0612 |
| VASP | r2scan+rvv10 (spin) | 500 | Cl6Ti1V1 | 28.290 | 14 | −79.62563 |  | 0.0601 |
| VASP | r2scan+rvv10 (spin) | 500 | Cl12Ti2V2 | 28.290 | 17 | −159.31275 |  | 0.0179 |
| VASP | r2scan+rvv10 (spin) | 500 | Cl6Ti1V1 | 28.290 | 18 | −79.61534 |  | 0.0318 |
| VASP | r2scan+rvv10 (spin) | 500 | Ta1H1S2 | 16.865 | 23 | −73.76970 |  | 0.1120 |
| VASP | r2scan+rvv10 | 600 | Ta1H1S2 | 15.165 | 18 | −73.84301 | 0.176 | 0.0143 |
| VASP | r2scan+rvv10 | 600 | Ta1H1S2 | 15.161 | 10 | −73.83126 | 0.000 | 0.0026 |
| VASP | r2scan+rvv10 | 600 | Ta1H1S2 | 15.161 | 49 | −73.83424 | 0.015 | 0.0139 |
| VASP | r2scan+rvv10 (spin) | 500 | Nb4P8S32 | 26.073 | 5 | −447.73576 |  | 0.1756 |
| VASP | r2scan+rvv10 | 600 | Nb4P8S32 | 24.089 | 3 | −448.13967 | 0.031 | 0.0036 |
| VASP | r2scan+rvv10 | 600 | Nb4P8S32 | 24.089 | 8 | −448.17746 | 0.079 | 0.0077 |
| VASP | r2scan+rvv10 (spin) | 500 | Ta4S16V4 | 22.064 | 5 | −418.58232 |  | 0.2685 |
| VASP | r2scan+rvv10 (spin) | 600 | Ta4S16V4 | 19.761 | 9 | −419.15818 | −0.003 | 0.0054 |
| VASP | r2scan+rvv10 (spin) | 600 | Ta4S16V4 | 19.733 | 9 | −419.15832 | 0.001 | 0.0052 |
| VASP | r2scan+rvv10 | 500 | Ta4S16V4 | 19.733 | 19 | −417.65671 |  | 0.7222 |
| VASP | r2scan+rvv10 (spin) | 500 | Ta4S16V4 | 19.733 | 19 | −419.06342 |  | 0.0307 |
| VASP | r2scan+rvv10 (spin) | 500 | Ta4S16V4 | 19.733 | 19 | −418.55985 |  | 0.6420 |
| VASP | r2scan+rvv10 (spin) | 500 | Ta4S16V4 | 19.733 | 19 | −419.04744 |  | 0.0245 |
| VASP | r2scan+rvv10 (spin) | 500 | Ta4S16V4 | 19.733 | 19 | −418.55882 |  | 0.6495 |
| VASP | r2scan+rvv10 (spin) | 600 | Ta4S16V4 | 19.368 | 9 | −418.85424 | −0.037 | 0.0306 |
| VASP | r2scan+rvv10 (spin) | 600 | Ta4S16V4 | 19.733 | 28 | −419.15891 | 0.092 | 0.0332 |
| VASP | r2scan+rvv10 (spin) | 600 | Ta4S16V4 | 19.368 | 28 | −418.84732 | 0.057 | 0.0860 |
| VASP | r2scan+rvv10 (spin) | 500 | Ta4S16V4 | 22.064 | 18 | −418.59767 |  | 0.2623 |
| VASP | r2scan+rvv10 (spin) | 500 | Ta4S16V4 | 22.064 | 18 | −417.91360 |  | 0.6633 |
| VASP | r2scan+rvv10 (spin) | 500 | Ta4S16V4 | 22.064 | 18 | −418.58897 |  | 0.2612 |
| VASP | r2scan+rvv10 (spin) | 500 | Ta4S16V4 | 22.064 | 18 | −417.91712 |  | 0.6762 |
| VASP | r2scan+rvv10 (spin) | 500 | Ti8S16Cl12O2 | 27.628 | 4 | −381.53874 |  | 0.0762 |
| VASP | r2scan+rvv10 | 600 | Ti8S16Cl12O2 | 23.309 | 2 | −382.36440 | −0.000 | 0.0173 |
| VASP | r2scan+rvv10 | 600 | Ti8S16Cl12O2 | 23.309 | 11 | −382.36462 | 0.082 | 0.0186 |
| VASP | r2scan+rvv10 (spin) | 500 | Ti2Ta2P6O24 | 13.843 | 4 | −417.27908 |  | 0.0773 |
| VASP | r2scan+rvv10 | 600 | Ti2Ta2P6O24 | 13.741 | 4 | −417.37149 | −0.023 | 0.0140 |
| VASP | r2scan+rvv10 | 600 | Ti2Ta2P6O24 | 13.741 | 10 | −417.37256 | −0.006 | 0.0126 |
| VASP | r2scan+rvv10 (spin) | 500 | Ta6S18 | 19.998 | 6 | −467.97024 |  | 0.2123 |
| VASP | r2scan+rvv10 (spin) | 600 | Ta6S18 | 18.725 | 9 | −468.36986 | 0.002 | 0.0241 |
| VASP | r2scan+rvv10 (spin) | 500 | Ta6S18 | 18.725 | 21 | −468.32759 |  | 0.0440 |
| VASP | r2scan+rvv10 | 500 | Ta6S18 | 18.725 | 21 | −468.32757 |  | 0.0440 |
| VASP | r2scan+rvv10 | 600 | Ta6S18 | 18.725 | 36 | −468.37757 | 0.077 | 0.0368 |
| VASP | r2scan+rvv10 (spin) | 500 | V2S2Cl2 | 22.283 | 13 | −67.30301 |  | 0.3778 |
| VASP | r2scan+rvv10 (spin) | 600 | V2S2Cl2 | 20.012 | 13 | −67.44071 | 0.031 | 0.0196 |
| VASP | r2scan+rvv10 (spin) | 600 | V2S2Cl2 | 19.959 | 13 | −67.44086 | −0.003 | 0.0076 |
| VASP | r2scan+rvv10 (spin) | 600 | V2S2Cl2 | 19.959 | 60 | −67.44115 | 0.133 | 0.0076 |
| VASP | r2scan+rvv10 | 500 | V2S2Cl2 | 19.959 | 28 | −66.08245 |  | 1.6336 |
| VASP | r2scan+rvv10 (spin) | 500 | V2S2Cl2 | 19.959 | 28 | −67.40307 |  | 0.0151 |
| VASP | r2scan+rvv10 (spin) | 500 | V2S2Cl2 | 19.959 | 28 | −66.87240 |  | 0.7423 |
| VASP | r2scan+rvv10 (spin) | 500 | V4S4Cl4 | 19.959 | 18 | −134.78943 |  | 0.0515 |
| VASP | r2scan+rvv10 (spin) | 500 | V2S2Cl2 | 19.959 | 29 | −67.40311 |  | 0.0164 |
| VASP | r2scan+rvv10 (spin) | 500 | V4S4Cl4 | 19.959 | 18 | −133.93801 |  | 0.6520 |
| VASP | r2scan+rvv10 (spin) | 500 | V4S4Cl4 | 19.959 | 18 | −134.79719 |  | 0.0186 |
| VASP | r2scan+rvv10 (spin) | 500 | V4S4Cl4 | 19.959 | 17 | −134.79778 |  | 0.0573 |
| VASP | r2scan+rvv10 (spin) | 500 | V4S4Cl4 | 19.959 | 22 | −134.28460 |  | 0.4862 |
| VASP | r2scan+rvv10 (spin) | 500 | V4S4Cl4 | 19.959 | 22 | −134.30158 |  | 0.4942 |
| VASP | r2scan+rvv10 | 600 | V2S2Cl2 | 18.342 | 13 | −66.62446 | 0.030 | 0.0376 |
| VASP | r2scan+rvv10 | 600 | V2S2Cl2 | 18.326 | 28 | −66.63766 | −0.032 | 0.0179 |
| VASP | r2scan+rvv10 (spin) | 600 | V2S2Cl2 | 19.959 | 50 | −67.44111 | 0.139 | 0.0080 |
| VASP | r2scan+rvv10 | 600 | V2S2Cl2 | 18.326 | 121 | −66.63213 | 0.101 | 0.0250 |
| VASP | r2scan+rvv10 (spin) | 500 | V2S2Cl2 | 22.283 | 58 | −67.30336 |  | 0.3783 |
| VASP | r2scan+rvv10 (spin) | 500 | V2S2Cl2 | 22.283 | 58 | −66.92577 |  | 0.3682 |
| VASP | r2scan+rvv10 (spin) | 500 | V4S4Cl4 | 22.283 | 34 | −134.59760 |  | 0.3524 |
| VASP | r2scan+rvv10 (spin) | 500 | V2S2Cl2 | 22.283 | 60 | −67.30330 |  | 0.3779 |
| VASP | r2scan+rvv10 (spin) | 500 | Nb8P8S48 | 26.864 | 3 | −692.84777 |  | 0.2600 |
| VASP | r2scan+rvv10 | 600 | Nb8P8S48 | 26.224 | 3 | −693.16360 | −0.001 | 0.0152 |
| VASP | r2scan+rvv10 | 600 | Nb8P8S48 | 26.224 | 8 | −693.16159 | 0.066 | 0.0119 |
| VASP | r2scan+rvv10 | 600 | Nb8P8S48 | 26.224 | 6 | −693.16171 | 0.064 | 0.0116 |
| VASP | r2scan+rvv10 (spin) | 500 | Ta2P2O10 | 11.914 | 8 | −216.38634 |  | 0.1196 |
| VASP | r2scan+rvv10 | 600 | Ta2P2O10 | 11.618 | 8 | −216.46231 | −0.026 | 0.0230 |
| VASP | r2scan+rvv10 | 600 | Ta2P2O10 | 11.618 | 26 | −216.46299 | −0.045 | 0.0224 |
